# The insertion of one atom for S1: Mg3TeI10

Its self-consistent runs, the preliminary ones and those for corrections included. Energies and band edges depend on the cutoff and k-points, and different programs and functionals share no zero
| Program | Functional | Cutoff (eV) | Cell | Å³/atom | k-points | Energy (eV) | Pressure (GPa) | Largest force (eV/Å) |
| --- | --- | --- | --- | --- | --- | --- | --- | --- |
| VASP | r2scan+rvv10 | 600 | Mg6Te2I20Li1 | 36.055 | 4 | −590.56500 | 0.100 | 0.1899 |
| VASP | r2scan+rvv10 (spin) | 600 | Mg6Te2I20Li1 | 36.055 | 4 | −590.69807 | 0.112 | 0.1583 |
| VASP | r2scan+rvv10 (spin) | 600 | Mg6Te2I20Li1 | 36.354 | 4 | −590.71878 | −0.002 | 0.0087 |
| VASP | r2scan+rvv10 (spin) | 600 | Mg6Te2I20Li1 | 36.354 | 7 | −590.71865 | −0.007 | 0.0142 |
| VASP | r2scan+rvv10 | 600 | Mg6Te2I20 | 37.129 | 4 | −584.65622 | −0.002 | 0.0026 |
| VASP | r2scan+rvv10 | 600 | Mg6Te2I20 | 37.129 | 7 | −584.65579 | −0.006 | 0.0095 |
| VASP | r2scan+rvv10 (spin) | 600 | Mg6Te2I20Li1 | 36.354 | 7 | −590.71866 | −0.006 | 0.0142 |
| VASP | r2scan+rvv10 (spin) | 500 | Mg1I2 | 36.276 | 12 | −56.35275 |  | 0.0445 |
| VASP | r2scan+rvv10 | 600 | Mg1I2 | 34.425 | 7 | −56.37013 | −0.008 | 0.0004 |
| VASP | r2scan+rvv10 | 600 | Mg1I2 | 34.425 | 31 | −56.37313 | −0.014 | 0.0041 |
| VASP | r2scan+rvv10 (spin) | 500 | Te4I4 | 41.315 | 10 | −198.98969 |  | 0.1679 |
| VASP | r2scan+rvv10 | 600 | Te4I4 | 39.146 | 8 | −199.06549 | −0.005 | 0.0024 |
| VASP | r2scan+rvv10 | 600 | Te4I4 | 39.146 | 41 | −199.08657 | −0.036 | 0.0315 |
| VASP | r2scan+rvv10 (spin) | 500 | Li4Te2I12 | 36.968 | 4 | −371.42673 |  | 0.0623 |
| VASP | r2scan+rvv10 | 600 | Li4Te2I12 | 34.986 | 4 | −371.55116 | 0.034 | 0.0064 |
| VASP | r2scan+rvv10 | 600 | Li4Te2I12 | 34.986 | 9 | −371.55797 | 0.018 | 0.0062 |
| VASP | r2scan+rvv10 (spin) | 500 | Mg2Te2I12 | 41.966 | 4 | −359.17199 |  | 0.0380 |
| VASP | r2scan+rvv10 | 600 | Mg2Te2I12 | 39.559 | 4 | −359.27643 | −0.004 | 0.0014 |
| VASP | r2scan+rvv10 | 600 | Mg2Te2I12 | 39.559 | 13 | −359.29646 | −0.024 | 0.0198 |
